# Phonons of S2 in DFT: Sn2B2OF8

Calculated with VASP (r²SCAN+rVV10) and phonopy.

## The displacements

| Run | Atom | Displacement (Å) | Energy above the undisplaced cell (meV) | Restoring force over displacement (eV/Å²) | Electronic steps |
| --- | --- | --- | --- | --- | --- |
| 1 | B 1 | −0.0129 −0.0152 0.0002 | 7.45 | 34.032 | 12 |
| 2 | B 1 | −0.0160 0.0120 −0.0001 | 6.83 | 32.765 | 12 |
| 3 | B 1 | −0.0011 −0.0015 −0.0199 | 7.64 | 35.276 | 12 |
| 4 | B 4 | −0.0129 −0.0152 0.0002 | 7.36 | 33.006 | 12 |
| 5 | B 4 | −0.0160 0.0120 −0.0001 | 7.54 | 34.230 | 12 |
| 6 | B 4 | −0.0011 −0.0015 −0.0199 | 7.33 | 33.477 | 11 |
| 7 | O 13 | −0.0129 −0.0152 0.0002 | 3.24 | 12.798 | 12 |
| 8 | O 13 | −0.0160 0.0120 −0.0001 | 5.88 | 26.078 | 13 |
| 9 | O 13 | −0.0011 −0.0015 −0.0199 | 7.92 | 36.065 | 13 |
| 10 | F 19 | −0.0129 −0.0152 0.0002 | 1.67 | 5.551 | 13 |
| 11 | F 19 | −0.0160 0.0120 −0.0001 | 1.84 | 6.059 | 13 |
| 12 | F 19 | −0.0011 −0.0015 −0.0199 | 2.06 | 7.128 | 13 |
| 13 | F 22 | −0.0129 −0.0152 0.0002 | 1.86 | 5.744 | 12 |
| 14 | F 22 | −0.0160 0.0120 −0.0001 | 1.67 | 5.671 | 12 |
| 15 | F 22 | −0.0011 −0.0015 −0.0199 | 2.14 | 6.908 | 13 |
| 16 | F 25 | −0.0129 −0.0152 0.0002 | 2.47 | 8.609 | 12 |
| 17 | F 25 | −0.0160 0.0120 −0.0001 | 5.47 | 21.754 | 12 |
| 18 | F 25 | −0.0011 −0.0015 −0.0199 | 1.51 | 6.042 | 10 |
| 19 | F 28 | −0.0129 −0.0152 0.0002 | 4.95 | 21.565 | 12 |
| 20 | F 28 | −0.0160 0.0120 −0.0001 | 1.82 | 5.720 | 13 |
| 21 | F 28 | −0.0011 −0.0015 −0.0199 | 2.41 | 9.237 | 13 |
| 22 | F 31 | −0.0129 −0.0152 0.0002 | 2.05 | 6.522 | 12 |
| 23 | F 31 | −0.0160 0.0120 −0.0001 | 4.44 | 19.925 | 13 |
| 24 | F 31 | −0.0011 −0.0015 −0.0199 | 3.22 | 12.656 | 12 |
| 25 | F 34 | −0.0129 −0.0152 0.0002 | 4.65 | 20.207 | 12 |
| 26 | F 34 | −0.0160 0.0120 −0.0001 | 1.72 | 7.048 | 12 |
| 27 | F 34 | −0.0011 −0.0015 −0.0199 | 3.50 | 13.554 | 12 |
| 28 | F 37 | −0.0129 −0.0152 0.0002 | 4.58 | 19.415 | 13 |
| 29 | F 37 | −0.0160 0.0120 −0.0001 | 3.30 | 12.686 | 13 |
| 30 | F 37 | −0.0011 −0.0015 −0.0199 | 2.26 | 7.681 | 13 |
| 31 | F 40 | −0.0129 −0.0152 0.0002 | 3.55 | 14.484 | 12 |
| 32 | F 40 | −0.0160 0.0120 −0.0001 | 1.87 | 6.110 | 13 |
| 33 | F 40 | −0.0011 −0.0015 −0.0199 | 3.96 | 15.148 | 13 |
| 34 | Sn 67 | −0.0129 −0.0152 0.0002 | 1.50 | 4.990 | 13 |
| 35 | Sn 67 | −0.0160 0.0120 −0.0001 | 2.44 | 7.315 | 12 |
| 36 | Sn 67 | −0.0011 −0.0015 −0.0199 | 2.42 | 11.032 | 13 |
| 37 | Sn 70 | −0.0129 −0.0152 0.0002 | 2.04 | 6.910 | 13 |
| 38 | Sn 70 | −0.0160 0.0120 −0.0001 | 2.30 | 7.451 | 12 |
| 39 | Sn 70 | −0.0011 −0.0015 −0.0199 | 3.61 | 12.388 | 13 |
| 40 | B 1 | 0.0129 0.0152 −0.0002 | 7.55 | 34.382 | 12 |
| 41 | B 1 | 0.0160 −0.0120 0.0001 | 7.12 | 30.416 | 12 |
| 42 | B 1 | 0.0011 0.0015 0.0199 | 7.36 | 33.218 | 13 |
| 43 | B 4 | 0.0129 0.0152 −0.0002 | 6.81 | 31.249 | 12 |
| 44 | B 4 | 0.0160 −0.0120 0.0001 | 7.46 | 34.235 | 12 |
| 45 | B 4 | 0.0011 0.0015 0.0199 | 7.34 | 33.233 | 12 |
| 46 | O 13 | 0.0129 0.0152 −0.0002 | 3.24 | 12.968 | 12 |
| 47 | O 13 | 0.0160 −0.0120 0.0001 | 6.18 | 27.660 | 13 |
| 48 | O 13 | 0.0011 0.0015 0.0199 | 8.25 | 38.268 | 12 |
| 49 | F 19 | 0.0129 0.0152 −0.0002 | 1.86 | 5.529 | 12 |
| 50 | F 19 | 0.0160 −0.0120 0.0001 | 1.89 | 5.948 | 13 |
| 51 | F 19 | 0.0011 0.0015 0.0199 | 1.99 | 6.573 | 13 |
| 52 | F 22 | 0.0129 0.0152 −0.0002 | 1.68 | 5.412 | 12 |
| 53 | F 22 | 0.0160 −0.0120 0.0001 | 1.89 | 5.464 | 12 |
| 54 | F 22 | 0.0011 0.0015 0.0199 | 2.05 | 7.429 | 12 |
| 55 | F 25 | 0.0129 0.0152 −0.0002 | 2.35 | 8.898 | 13 |
| 56 | F 25 | 0.0160 −0.0120 0.0001 | 5.03 | 24.248 | 13 |
| 57 | F 25 | 0.0011 0.0015 0.0199 | 2.25 | 6.075 | 12 |
| 58 | F 28 | 0.0129 0.0152 −0.0002 | 5.53 | 24.266 | 12 |
| 59 | F 28 | 0.0160 −0.0120 0.0001 | 1.78 | 5.666 | 12 |
| 60 | F 28 | 0.0011 0.0015 0.0199 | 2.60 | 9.410 | 12 |
| 61 | F 31 | 0.0129 0.0152 −0.0002 | 1.86 | 6.528 | 12 |
| 62 | F 31 | 0.0160 −0.0120 0.0001 | 4.51 | 18.251 | 12 |
| 63 | F 31 | 0.0011 0.0015 0.0199 | 3.11 | 12.193 | 13 |
| 64 | F 34 | 0.0129 0.0152 −0.0002 | 4.49 | 18.712 | 13 |
| 65 | F 34 | 0.0160 −0.0120 0.0001 | 2.42 | 7.049 | 12 |
| 66 | F 34 | 0.0011 0.0015 0.0199 | 3.12 | 12.984 | 13 |
| 67 | F 37 | 0.0129 0.0152 −0.0002 | 4.76 | 20.620 | 13 |
| 68 | F 37 | 0.0160 −0.0120 0.0001 | 3.02 | 12.291 | 13 |
| 69 | F 37 | 0.0011 0.0015 0.0199 | 2.14 | 7.602 | 12 |
| 70 | F 40 | 0.0129 0.0152 −0.0002 | 3.35 | 13.486 | 13 |
| 71 | F 40 | 0.0160 −0.0120 0.0001 | 1.88 | 6.094 | 12 |
| 72 | F 40 | 0.0011 0.0015 0.0199 | 3.62 | 16.117 | 13 |
| 73 | Sn 67 | 0.0129 0.0152 −0.0002 | 1.81 | 4.945 | 12 |
| 74 | Sn 67 | 0.0160 −0.0120 0.0001 | 1.94 | 7.915 | 13 |
| 75 | Sn 67 | 0.0011 0.0015 0.0199 | 3.21 | 10.444 | 13 |
| 76 | Sn 70 | 0.0129 0.0152 −0.0002 | 2.09 | 7.047 | 12 |
| 77 | Sn 70 | 0.0160 −0.0120 0.0001 | 2.05 | 7.761 | 10 |
| 78 | Sn 70 | 0.0011 0.0015 0.0199 | 2.86 | 13.186 | 13 |

## The run that the report quotes

```
DAV:   6    -0.762817552006E+03   -0.11053E-02   -0.89290E-03 11295   0.473E-01    0.705E-02
DAV:   7    -0.762817675201E+03   -0.12320E-03   -0.11352E-03 11100   0.194E-01    0.349E-02
DAV:   8    -0.762817692135E+03   -0.16934E-04   -0.18152E-04 10815   0.944E-02    0.192E-02
DAV:   9    -0.762817631199E+03    0.60936E-04   -0.12390E-04  9630   0.568E-02    0.947E-03
DAV:  10    -0.762817618447E+03    0.12752E-04   -0.10005E-05  5190   0.258E-02    0.401E-03
DAV:  11    -0.762817627784E+03   -0.93366E-05   -0.24556E-06  4410   0.233E-02    0.146E-03
DAV:  12    -0.762817629083E+03   -0.12994E-05   -0.16129E-06  4095   0.179E-02
   1 F= -.76281763E+03 E0= -.76281763E+03  d E =-.740718E-24
```

```
  FREE ENERGIE OF THE ION-ELECTRON SYSTEM (eV)
  ---------------------------------------------------
  free  energy   TOTEN  =      -762.81762908 eV

  energy  without entropy=     -762.81762908  energy(sigma->0) =     -762.81762908
 POSITION                                       TOTAL-FORCE (eV/Angst)
 -----------------------------------------------------------------------------------
     -5.31425     -4.77425     -7.38277        -0.048422     -0.004083      0.275245
     -9.28628      1.69678     -7.43445        -0.017722      0.010751      0.005420
     -4.60112      1.63881     -7.44126        -0.010585      0.009950      0.005539
    -12.88656      0.75047     -9.52571        -0.044748      0.064220      0.161231
     -8.20139      0.69250     -9.53251         0.008094      0.004328      0.002301
     -3.51623      0.63453     -9.53932         0.012137      0.009882      0.008673
     -1.78746     -1.40724     -1.86025        -0.005162     -0.003142     -0.006256
    -11.15779     -1.29130     -1.84663        -0.007509     -0.005484     -0.003022
     -6.47262     -1.34927     -1.85344        -0.008991     -0.006702     -0.004659
     -9.35977      4.11747     -4.00318         0.012762     -0.006660     -0.007320
    -10.07290     -2.29559     -3.94469         0.014220     -0.009194     -0.003513
     -5.38773     -2.35356     -3.95150         0.014233     -0.013928     -0.010566
     -4.95918     -4.74412     -8.76271         0.215075     -0.132301     -0.770171
     -8.93229      1.72546     -8.83431        -0.002011     -0.000058     -0.005145
     -4.24713      1.66749     -8.84112        -0.001659     -0.002015     -0.004628
     -9.71376      4.08879     -2.60332         0.000730     -0.001188      0.005668
    -10.42689     -2.32427     -2.54483         0.001245     -0.000023      0.002487
     -5.74172     -2.38224     -2.55164         0.001517      0.001238      0.007106
     -9.33016      4.48770     -8.16272         0.001326     -0.004116     -0.005327
    -10.04329     -1.92535     -8.10423        -0.002820     -0.002791     -0.001974
     -5.35812     -1.98332     -8.11104        -0.003185      0.007039     -0.010532
     -3.02341     -2.67996     -9.15900        -0.006432      0.004763     -0.010280
     -6.99544      3.79107     -9.21068        -0.003548      0.004672     -0.002535
     -7.70858     -2.62199     -9.15219        -0.002501      0.004660     -0.004530
    -10.57593      2.31182     -7.27610         0.021847     -0.012105     -0.020506
     -5.89076      2.25385     -7.28290         0.017542     -0.009726     -0.019752
     -6.60390     -4.15920     -7.22442        -0.048482      0.026978      0.026547
    -13.74152     -0.22904    -10.07571        -0.000745      0.065619      0.017849
     -9.05636     -0.28701    -10.08251        -0.004854     -0.005882     -0.006064
     -4.37119     -0.34498    -10.08932        -0.008553     -0.018360     -0.009798
    -11.93203      0.11264     -8.70675         0.002656      0.003110     -0.021810
     -7.24687      0.05467     -8.71356        -0.004730      0.007424     -0.002703
     -2.56170     -0.00330     -8.72037        -0.004546      0.008854     -0.004409
     -4.40267     -4.01152     -6.61110         0.017629      0.054441      0.119505
     -8.37471      2.45950     -6.66278        -0.013569      0.011003      0.007595
     -9.08784     -3.95355     -6.60430        -0.016794      0.011321      0.006860
     -5.38573     -6.04935     -6.85179        -0.014450     -0.061570      0.073064
     -9.35777      0.42168     -6.90347         0.004406     -0.004376      0.004347
     -4.67260      0.36371     -6.91027         0.003045     -0.007961      0.004574
    -12.22537      1.38716    -10.60733        -0.073643      0.024030      0.091826
     -7.54020      1.32919    -10.61414        -0.000344      0.000085      0.008901
     -8.25333     -5.08386    -10.55565         0.001726      0.002420      0.008676
     -5.34386     -5.14448     -3.22324        -0.000730      0.003084      0.004685
     -9.31590      1.32655     -3.27492         0.004062      0.003488      0.003529
     -4.63073      1.26858     -3.28172         0.001199      0.003065      0.002016
    -11.65061      2.02319     -2.22695         0.002776     -0.004396      0.005951
     -6.96544      1.96522     -2.23376         0.001782     -0.003662      0.000526
     -7.67857     -4.44784     -2.17527         0.004463     -0.003356      0.003387
     -2.74198     -0.76942     -2.67920         0.003242     -0.010153      0.002116
    -12.11232     -0.65348     -2.66559         0.002634     -0.009947      0.002369
     -7.42715     -0.71145     -2.67239         0.004957     -0.005931      0.001481
    -10.27134      3.35475     -4.77485         0.014383     -0.010253     -0.005948
     -5.58618      3.29678     -4.78166         0.013598     -0.011993     -0.006936
     -6.29931     -3.11628     -4.72317         0.014325     -0.008839     -0.003463
     -4.09809     -2.96860     -4.10985        -0.018175      0.012590      0.022635
     -8.07012      3.50243     -4.16154        -0.017681      0.006476      0.019613
     -8.78325     -2.91063     -4.10305        -0.018921      0.009772      0.019793
     -0.93249     -0.42774     -1.31024         0.003333      0.005900      0.006070
    -10.30283     -0.31180     -1.29663         0.002195      0.006969      0.005749
     -5.61766     -0.36977     -1.30344         0.006192      0.005303      0.008664
     -2.44865     -2.04394     -0.77862        -0.005310     -0.001870     -0.004882
     -6.42069      4.42709     -0.83030        -0.001781     -0.003374     -0.008957
     -7.13382     -1.98597     -0.77181         0.001317      0.000342     -0.008099
     -9.28829      5.39257     -4.53417        -0.003496      0.003510     -0.002428
    -10.00142     -1.02048     -4.47568        -0.003322      0.007635     -0.004581
     -5.31625     -1.07845     -4.48248        -0.004270      0.006039     -0.003713
     -2.60618     -1.97207     -7.16556        -0.002087     -0.018625     -0.005670
    -11.97652     -1.85613     -7.15195        -0.003704     -0.006324     -0.011291
     -7.29135     -1.91410     -7.15875         0.011393     -0.031820     -0.010944
     -4.96960     -2.84552    -10.04132         0.004489     -0.005378      0.071241
     -8.94163      3.62551    -10.09301         0.006381     -0.013449      0.026250
     -9.65476     -2.78755    -10.03452         0.002890     -0.002473      0.022649
     -9.70442      2.18874     -1.34463         0.000256      0.002377     -0.029520
     -5.01926      2.13077     -1.35143        -0.002092      0.004334     -0.021975
     -5.73239     -4.28229     -1.29295        -0.010435      0.004468     -0.029911
    -12.06784      1.31530     -4.22039        -0.008805      0.016810     -0.000570
     -7.38267      1.25733     -4.22720        -0.003542      0.014463      0.013766
     -2.69750      1.19936     -4.23401         0.004299      0.010094      0.008482
 -----------------------------------------------------------------------------------
    total drift:                                0.000132     -0.000209      0.000763
```

## Frequencies at the wave vectors that the supercell holds, in THz

(−0.333, 0.333, 0.000): 1.07 1.13 1.38 1.62 1.71 1.88 1.95 2.13 2.35 2.38 2.56 2.71 2.91 2.96 3.07 3.16 3.35 3.54 3.61 3.82 3.92 4.00 4.10 4.24 4.53 4.62 5.21 5.39 5.44 5.45 6.23 6.33 6.89 6.92 8.32 8.41 8.66 8.70 8.82 8.92 9.04 9.24 9.56 9.60 10.91 11.24 11.43 11.50 12.30 12.53 13.24 13.39 14.13 14.19 14.67 14.72 16.45 16.52 17.17 17.22 18.31 18.37 21.96 21.96 23.77 23.82 27.65 28.49 29.08 29.73 30.10 30.32 30.64 31.11 31.74 31.80 33.61 33.89

Further known sources of error: the phonons' missing dipole–dipole term.
